# Inelastic neutron scattering: K2Tl2Ag2Sn9Au3Cl27, polymorph S153

The nominal charges in K2Tl2Ag2Sn9Au3Cl27 are K +1, Tl +1, Ag +1, Sn +2, Au +1 and Cl -1.

Inelastic neutron scattering of polymorph S153: peaks of a powder's coherent one-phonon spectrum at 20 K, from the learned potential's phonons, averaged over Q from 2 to 10 1/Å
A peak is a bin, 0.57 meV wide, that stands over three combined standard errors above the dip between it and any higher one. The search starts after the first bin that lies wholly above 0.1 THz, and at most the ten highest are listed.
| Energy (meV) | THz | S (fm² per meV and atom) | Standard error of S over ten batches of directions |
| --- | --- | --- | --- |
| 2.0 | 0.48 | 1.5291 | ±0.0145 |
| 5.4 | 1.30 | 0.7154 | ±0.0107 |
| 11.6 | 2.80 | 0.4495 | ±0.0039 |
| 13.9 | 3.35 | 0.2779 | ±0.0023 |
| 16.1 | 3.90 | 0.3123 | ±0.0025 |
| 19.5 | 4.72 | 0.1706 | ±0.0019 |
| 20.7 | 4.99 | 0.1408 | ±0.0017 |
| 35.9 | 8.69 | 0.0914 | ±0.0009 |
| 37.6 | 9.10 | 0.0959 | ±0.0016 |
| 38.8 | 9.37 | 0.0904 | ±0.0013 |

Limits and warnings
The bars cover the sampling alone. Incoherent scattering, absorption, scattering by several phonons and the modes' widths are left out, as is which Q and E an instrument can reach.
For these phonons DFT's structure of S153 was relaxed afresh in the learned potential, which changed it by 0.5% in volume and up to 0.55 Å in an atom's place. The phonons are those of the result, which can differ from the search's structure too.
In S153 52% of the rms force at 300 K isn't harmonic, so its values at that temperature and above are rough.
For Ag in S153 68% of the rms force isn't harmonic at 100 K, so that element's motion is rough from there.
No separate long-range electric term is added to the phonons, so the splitting of longitudinal from transverse optical modes is missing at Γ and rough near it.

Wall time and hardware
The phonons, the pair distributions and the neutron spectra together, in the learned potential, for S153 (45 atoms in the cell): 39 s on one H100 and 20 CPU cores, both shared with up to five other calculations.
